# A search under pressure: Mg3TeI10

DFT here is VASP in r²SCAN+rVV10.

S2 at 5 GPa, as DFT relaxed it:
P-1; a 6.877, b 10.524, c 13.326, α 106.4, β 90.2, γ 109.0
Mg 2i 0.801 0.101 0.001
Mg 2i 0.399 0.300 0.000
Mg 1c 0.000 0.500 0.000
Mg 1h 0.500 0.500 0.500
Te 2i 0.116 0.732 0.500
I 2i 0.703 0.246 0.868
I 2i 0.492 0.151 0.130
I 2i 0.590 0.033 0.369
I 2i 0.093 0.353 0.130
I 2i 0.215 0.243 0.368
I 2i 0.796 0.445 0.364
I 2i 0.420 0.651 0.368
I 2i 0.693 0.552 0.131
I 2i 0.004 0.862 0.369
I 2i 0.105 0.048 0.868
Mg has 6 I at 2.82–2.86 Å; Te has 6 I at 2.74–3.13 Å.

VASP's OSZICAR for S2 at 5 GPa, and the stress from its OUTCAR, to which the script adds a correction for the finite basis (the Pulay stress):
       N       E                     dE             d eps       ncg     rms          rms(c)
DAV:   1    -0.582699986407E+03   -0.58270E+03   -0.63466E+00  3360   0.756E+00    0.583E+00
DAV:   2    -0.582574351309E+03    0.12564E+00   -0.54997E-01  3795   0.198E+00    0.662E+00
DAV:   3    -0.582572249231E+03    0.21021E-02   -0.63796E-02  4380   0.530E-01    0.514E+00
DAV:   4    -0.582557437579E+03    0.14812E-01   -0.30446E-02  4005   0.489E-01    0.152E+00
DAV:   5    -0.582558448218E+03   -0.10106E-02   -0.17987E-02  4035   0.277E-01    0.551E-01
DAV:   6    -0.582558377013E+03    0.71205E-04   -0.73525E-04  4020   0.657E-02    0.508E-01
DAV:   7    -0.582558275872E+03    0.10114E-03   -0.15767E-04  3825   0.321E-02    0.307E-01
DAV:   8    -0.582558195394E+03    0.80478E-04   -0.55663E-04  3930   0.601E-02    0.162E-01
DAV:   9    -0.582558188081E+03    0.73126E-05   -0.15949E-04  3780   0.330E-02    0.855E-02
DAV:  10    -0.582558188236E+03   -0.15532E-06   -0.16100E-05  2745   0.834E-03
   1 F= -.58255819E+03 E0= -.58255819E+03  d E =-.256074E-15
  in kB      49.56931    49.61935    50.37291     0.05802     0.33648    -0.38085
  external pressure =       49.85 kB  Pullay stress =        0.00 kB

S9 at 5 GPa, as DFT relaxed it:
P-1; a 6.871, b 10.522, c 13.539, α 102.9, β 99.7, γ 109.0
Mg 2i 0.101 0.701 0.500
Mg 2i 0.699 0.899 0.500
Mg 1h 0.500 0.500 0.500
Mg 1e 0.500 0.500 0.000
Te 2i 0.116 0.732 0.000
I 2i 0.964 0.848 0.370
I 2i 0.436 0.953 0.631
I 2i 0.314 0.863 0.869
I 2i 0.899 0.033 0.869
I 2i 0.483 0.243 0.868
I 2i 0.103 0.445 0.864
I 2i 0.313 0.348 0.132
I 2i 0.636 0.352 0.630
I 2i 0.163 0.246 0.368
I 2i 0.236 0.552 0.630
Mg has 6 I at 2.82–2.85 Å; Te has 6 I at 2.74–3.13 Å.

VASP's OSZICAR for S9 at 5 GPa, and the stress from its OUTCAR, to which the script adds a correction for the finite basis (the Pulay stress):
       N       E                     dE             d eps       ncg     rms          rms(c)
DAV:   1    -0.582676216188E+03   -0.58268E+03   -0.63390E+00  3405   0.757E+00    0.581E+00
DAV:   2    -0.582549062542E+03    0.12715E+00   -0.55835E-01  3840   0.199E+00    0.665E+00
DAV:   3    -0.582547099057E+03    0.19635E-02   -0.63967E-02  4335   0.531E-01    0.517E+00
DAV:   4    -0.582531859849E+03    0.15239E-01   -0.30469E-02  4050   0.494E-01    0.156E+00
DAV:   5    -0.582532867152E+03   -0.10073E-02   -0.18719E-02  4050   0.283E-01    0.561E-01
DAV:   6    -0.582532795932E+03    0.71220E-04   -0.79334E-04  4005   0.679E-02    0.516E-01
DAV:   7    -0.582532695903E+03    0.10003E-03   -0.15024E-04  3840   0.310E-02    0.325E-01
DAV:   8    -0.582532608761E+03    0.87141E-04   -0.59512E-04  3930   0.616E-02    0.169E-01
DAV:   9    -0.582532599843E+03    0.89187E-05   -0.16704E-04  3780   0.338E-02    0.858E-02
DAV:  10    -0.582532599797E+03    0.45393E-07   -0.17395E-05  2775   0.861E-03
   1 F= -.58253260E+03 E0= -.58253260E+03  d E =-.115940E-10
  in kB      49.98357    49.27934    50.66249    -0.29146     0.00396    -0.46700
  external pressure =       49.98 kB  Pullay stress =        0.00 kB

S4 at 5 GPa, as DFT relaxed it:
P1; a 6.870, b 10.516, c 13.370, α 106.4, β 90.1, γ 109.1
Mg 0.011 0.643 0.505
Mg 0.611 0.844 0.506
Mg 0.212 0.043 0.506
Mg 0.411 0.442 0.506
Mg 0.044 0.043 0.005
Mg 0.810 0.244 0.505
Te 0.659 0.275 0.005
Te 0.427 0.811 0.005
I 0.304 0.895 0.635
I 0.918 0.791 0.375
I 0.603 0.509 0.137
I 0.518 0.992 0.375
I 0.191 0.684 0.137
I 0.812 0.893 0.137
I 0.396 0.098 0.141
I 0.069 0.786 0.874
I 0.116 0.191 0.375
I 0.016 0.300 0.137
I 0.273 0.195 0.873
I 0.901 0.406 0.875
I 0.104 0.496 0.637
I 0.485 0.576 0.875
I 0.692 0.988 0.869
I 0.905 0.097 0.636
I 0.504 0.297 0.638
I 0.319 0.590 0.375
I 0.717 0.391 0.375
I 0.704 0.696 0.636
Mg has 6 I at 2.82–2.85 Å; Te has 6 I at 2.74–3.13 Å.

VASP's OSZICAR for S4 at 5 GPa, and the stress from its OUTCAR, to which the script adds a correction for the finite basis (the Pulay stress):
       N       E                     dE             d eps       ncg     rms          rms(c)
DAV:   1    -0.582694671023E+03   -0.58269E+03   -0.63432E+00  3360   0.756E+00    0.580E+00
DAV:   2    -0.582568061439E+03    0.12661E+00   -0.54667E-01  3780   0.198E+00    0.666E+00
DAV:   3    -0.582566342506E+03    0.17189E-02   -0.62920E-02  4365   0.526E-01    0.520E+00
DAV:   4    -0.582551272440E+03    0.15070E-01   -0.30275E-02  3960   0.482E-01    0.162E+00
DAV:   5    -0.582552143582E+03   -0.87114E-03   -0.17716E-02  4050   0.276E-01    0.565E-01
DAV:   6    -0.582552071137E+03    0.72445E-04   -0.77577E-04  3990   0.670E-02    0.515E-01
DAV:   7    -0.582551970493E+03    0.10064E-03   -0.15926E-04  3855   0.324E-02    0.318E-01
DAV:   8    -0.582551884057E+03    0.86437E-04   -0.57237E-04  3945   0.620E-02    0.163E-01
DAV:   9    -0.582551877898E+03    0.61583E-05   -0.17298E-04  3780   0.342E-02    0.882E-02
DAV:  10    -0.582551878360E+03   -0.46122E-06   -0.15747E-05  2730   0.841E-03
   1 F= -.58255188E+03 E0= -.58255188E+03  d E =-.290257E-19
  in kB      49.85769    49.24521    50.25845     0.05598     0.10559    -0.48212
  external pressure =       49.79 kB  Pullay stress =        0.00 kB

TeI4 at 5 GPa, as DFT relaxed it:
C2/c; a 12.574, b 7.993, c 6.804, α 90.0, β 90.0, γ 90.0
Te 4e 0.000 0.838 0.750
I 8f 0.362 0.367 0.096
I 8f 0.868 0.393 0.074
Te has 6 I at 2.76–3.11 Å.

VASP's OSZICAR for TeI4 at 5 GPa, and the stress from its OUTCAR, to which the script adds a correction for the finite basis (the Pulay stress):
       N       E                     dE             d eps       ncg     rms          rms(c)
DAV:   1    -0.245690175899E+03   -0.24569E+03   -0.21418E+00  2596   0.662E+00    0.399E+00
DAV:   2    -0.245637969571E+03    0.52206E-01   -0.15976E-01  2816   0.178E+00    0.513E+00
DAV:   3    -0.245640863981E+03   -0.28944E-02   -0.27408E-02  3116   0.519E-01    0.425E+00
DAV:   4    -0.245639095129E+03    0.17689E-02   -0.44414E-03  2824   0.280E-01    0.183E+00
DAV:   5    -0.245638538204E+03    0.55693E-03   -0.27983E-03  2940   0.213E-01    0.599E-01
DAV:   6    -0.245638557848E+03   -0.19644E-04   -0.60342E-04  2860   0.730E-02    0.441E-01
DAV:   7    -0.245638551184E+03    0.66635E-05   -0.20899E-05  3420   0.173E-02    0.380E-01
DAV:   8    -0.245638499001E+03    0.52183E-04   -0.11461E-04  3172   0.467E-02    0.141E-01
DAV:   9    -0.245638504232E+03   -0.52306E-05   -0.34970E-05  2896   0.203E-02    0.570E-02
DAV:  10    -0.245638505388E+03   -0.11560E-05   -0.15278E-06  1496   0.546E-03
   1 F= -.24563851E+03 E0= -.24563851E+03  d E =-.522811E-22
  in kB      50.07966    49.30373    50.43107    -0.00000     0.00000     0.01728
  external pressure =       49.94 kB  Pullay stress =        0.00 kB

MgI2 at 5 GPa, as DFT relaxed it:
P-3m1; a 3.986, b 3.986, c 6.371, α 90.0, β 90.0, γ 120.0
Mg 1a 0.000 0.000 0.000
I 2d 0.667 0.333 0.260
Mg has 6 I at 2.84 Å.

VASP's OSZICAR for MgI2 at 5 GPa, and the stress from its OUTCAR, to which the script adds a correction for the finite basis (the Pulay stress):
       N       E                     dE             d eps       ncg     rms          rms(c)
DAV:   1    -0.561826842596E+02   -0.56183E+02   -0.82130E-01  1968   0.285E+00    0.244E+00
DAV:   2    -0.561803844505E+02    0.22998E-02   -0.21662E-02  2640   0.475E-01    0.150E+00
DAV:   3    -0.561798249370E+02    0.55951E-03   -0.70034E-03  2304   0.227E-01    0.227E-01
DAV:   4    -0.561797614913E+02    0.63446E-04   -0.37578E-04  2464   0.674E-02    0.100E-01
DAV:   5    -0.561797753746E+02   -0.13883E-04   -0.82029E-05  2400   0.263E-02    0.474E-02
DAV:   6    -0.561797720447E+02    0.33299E-05   -0.12477E-05  2448   0.108E-02    0.122E-02
DAV:   7    -0.561797718240E+02    0.22065E-06   -0.42185E-07  1920   0.247E-03
   1 F= -.56179772E+02 E0= -.56179772E+02  d E =-.108874E-22
  in kB      49.08474    49.08474    49.77554    -0.00000     0.00000    -0.00000
  external pressure =       49.32 kB  Pullay stress =        0.00 kB
